# More states and competing phases in DFT: Th4Sc2Pd2O13

DFT here is VASP in r²SCAN+rVV10.

S5, as DFT relaxed it:
P1; a 3.897, b 13.102, c 17.710, α 109.0, β 90.1, γ 98.4
Th 0.543 0.129 0.097
Th 0.242 0.518 0.415
Th 0.400 0.820 0.259
Th 0.079 0.203 0.559
Th 0.877 0.796 0.447
Th 0.566 0.181 0.751
Th 0.724 0.477 0.588
Th 0.425 0.876 0.888
Th 0.209 0.455 0.773
Th 0.925 0.861 0.081
Th 0.279 0.585 0.055
Th 0.749 0.542 0.234
Sc 0.993 0.070 0.274
Sc 0.587 0.267 0.393
Sc 0.318 0.729 0.608
Sc 0.916 0.937 0.727
Sc 0.615 0.380 0.932
Sc 0.086 0.122 0.913
Pd 0.282 0.012 0.408
Pd 0.934 0.319 0.261
Pd 0.618 0.675 0.738
Pd 0.265 0.989 0.595
Pd 0.923 0.346 0.071
Pd 0.627 0.662 0.920
O 0.125 0.149 0.403
O 0.640 0.183 0.265
O 0.673 0.325 0.165
O 0.781 0.598 0.377
O 0.854 0.741 0.297
O 0.140 0.320 0.364
O 0.631 0.279 0.516
O 0.218 0.468 0.271
O 0.499 0.015 0.307
O 0.935 0.900 0.219
O 0.416 0.863 0.402
O 0.696 0.439 0.449
O 0.024 0.060 0.146
O 0.466 0.814 0.736
O 0.970 0.850 0.597
O 0.006 0.000 0.501
O 0.111 0.260 0.709
O 0.184 0.398 0.626
O 0.462 0.986 0.698
O 0.972 0.949 0.848
O 0.551 0.137 0.604
O 0.823 0.676 0.634
O 0.257 0.555 0.552
O 0.747 0.525 0.731
O 0.013 0.106 0.789
O 0.349 0.717 0.487
O 0.729 0.489 0.084
O 0.349 0.519 0.915
O 0.343 0.668 0.830
O 0.458 0.934 0.041
O 0.508 0.064 0.952
O 0.838 0.661 0.023
O 0.292 0.619 0.194
O 0.898 0.812 0.936
O 0.117 0.382 0.977
O 0.525 0.222 0.891
O 0.077 0.196 0.044
O 0.384 0.779 0.119
O 0.688 0.376 0.816
Th has 8 O at 2.27–2.84 Å; Sc has 5 or 6 O at 1.93–2.44 Å; Pd has 4 O at 1.97–2.07 Å.

The relaxation of S5 on the coarser k-mesh, printed by the script:
step    energy/eV  volume/Å³  force/(eV/Å)  pressure/GPa  cycles
   1  -1523.94455    866.991        0.1764        -3.984      13
   2  -1524.23699    848.346        0.0564        -0.675      17
   3  -1524.24459    844.814         0.027         0.071      16

VASP's OSZICAR for S5, on the final 6×2×2 k-mesh:
       N       E                     dE             d eps       ncg     rms          rms(c)
DAV:   1    -0.152483725229E+04   -0.15248E+04   -0.25797E+01 18110   0.222E+01    0.114E+01
DAV:   2    -0.152430873872E+04    0.52851E+00   -0.63633E+00 18890   0.170E+01    0.753E+00
DAV:   3    -0.152426571536E+04    0.43023E-01   -0.21937E+00 21180   0.653E+00    0.287E+00
DAV:   4    -0.152425384641E+04    0.11869E-01   -0.36987E-01 21120   0.279E+00    0.180E+00
DAV:   5    -0.152424897773E+04    0.48687E-02   -0.75548E-02 21210   0.121E+00    0.111E+00
DAV:   6    -0.152424312483E+04    0.58529E-02   -0.27459E-02 20570   0.765E-01    0.445E-01
DAV:   7    -0.152424429680E+04   -0.11720E-02   -0.16489E-02 20410   0.485E-01    0.524E-01
DAV:   8    -0.152424453134E+04   -0.23454E-03   -0.25715E-03 21470   0.298E-01    0.315E-01
DAV:   9    -0.152424457390E+04   -0.42565E-04   -0.15549E-03 20550   0.153E-01    0.956E-02
DAV:  10    -0.152424457257E+04    0.13381E-05   -0.36673E-04 18120   0.785E-02    0.529E-02
DAV:  11    -0.152424456074E+04    0.11828E-04   -0.46134E-05  9740   0.512E-02
   1 F= -.15242446E+04 E0= -.15242446E+04  d E =-.949258E-14

S9, as DFT relaxed it:
P1; a 7.713, b 8.545, c 8.850, α 86.5, β 75.8, γ 89.1
Th 0.546 0.280 0.066
Th 0.575 0.723 0.937
Th 0.730 0.576 0.315
Th 0.038 0.282 0.061
Th 0.400 0.421 0.686
Th 0.193 0.134 0.450
Th 0.078 0.731 0.922
Th 0.219 0.580 0.321
Sc 0.900 0.453 0.711
Sc 0.707 0.161 0.424
Sc 0.890 0.832 0.562
Sc 0.447 0.837 0.588
Pd 0.746 0.063 0.798
Pd 0.650 0.932 0.201
Pd 0.265 0.072 0.799
Pd 0.124 0.934 0.191
O 0.973 0.112 0.287
O 0.846 0.249 0.883
O 0.886 0.091 0.577
O 0.880 0.690 0.768
O 0.676 0.375 0.519
O 0.578 0.006 0.007
O 0.698 0.863 0.414
O 0.634 0.887 0.710
O 0.753 0.323 0.215
O 0.513 0.540 0.161
O 0.923 0.609 0.481
O 0.790 0.756 0.087
O 0.616 0.470 0.838
O 0.500 0.105 0.303
O 0.340 0.249 0.912
O 0.430 0.137 0.593
O 0.374 0.679 0.779
O 0.158 0.382 0.548
O 0.073 0.006 0.987
O 0.153 0.859 0.402
O 0.184 0.913 0.675
O 0.253 0.317 0.229
O 0.022 0.540 0.158
O 0.434 0.625 0.477
O 0.281 0.760 0.091
O 0.093 0.472 0.843
Th has 8 O at 2.32–2.64 Å; Sc has 5 or 6 O at 2.04–2.33 Å; Pd has 4 O at 1.98–2.06 Å.

The relaxation of S9 on the coarser k-mesh, printed by the script:
step    energy/eV  volume/Å³  force/(eV/Å)  pressure/GPa  cycles
   1  -1015.88869    579.421        0.1938        -3.949      12
   2  -1016.09434    564.895        0.0598        -0.143      15
   3  -1016.09558    564.355        0.0179         0.057      15

VASP's OSZICAR for S9, on the final 3×3×3 k-mesh:
       N       E                     dE             d eps       ncg     rms          rms(c)
DAV:   1    -0.101666872460E+04   -0.10167E+04   -0.19126E+01 10576   0.207E+01    0.113E+01
DAV:   2    -0.101608150184E+04    0.58722E+00   -0.40078E+00 10376   0.178E+01    0.660E+00
DAV:   3    -0.101613286920E+04   -0.51367E-01   -0.25996E+00 12144   0.708E+00    0.338E+00
DAV:   4    -0.101609904179E+04    0.33827E-01   -0.31807E-01 11824   0.337E+00    0.183E+00
DAV:   5    -0.101610255104E+04   -0.35092E-02   -0.11447E-01 12368   0.143E+00    0.105E+00
DAV:   6    -0.101609820440E+04    0.43466E-02   -0.21875E-02 12376   0.747E-01    0.443E-01
DAV:   7    -0.101609872738E+04   -0.52298E-03   -0.11088E-02 11688   0.535E-01    0.516E-01
DAV:   8    -0.101609848637E+04    0.24101E-03   -0.18994E-03 12336   0.298E-01    0.157E-01
DAV:   9    -0.101609850191E+04   -0.15540E-04   -0.95198E-04 12264   0.129E-01    0.529E-02
DAV:  10    -0.101609851856E+04   -0.16650E-04   -0.15638E-04 10400   0.662E-02    0.381E-02
DAV:  11    -0.101609851890E+04   -0.33488E-06   -0.14808E-05  5360   0.417E-02
   1 F= -.10160985E+04 E0= -.10160985E+04  d E =-.317644E-11

S10, as DFT relaxed it:
P1; a 3.884, b 12.134, c 12.315, α 87.3, β 81.8, γ 81.9
Th 0.438 0.741 0.069
Th 0.124 0.485 0.941
Th 0.179 0.203 0.098
Th 0.494 0.455 0.226
Th 0.464 0.250 0.585
Th 0.819 0.716 0.364
Th 0.160 0.990 0.459
Th 0.541 0.961 0.735
Sc 0.829 0.487 0.683
Sc 0.909 0.204 0.833
Sc 0.815 0.978 0.993
Sc 0.236 0.726 0.623
Pd 0.838 0.727 0.831
Pd 0.641 0.485 0.468
Pd 0.987 0.960 0.214
Pd 0.825 0.221 0.342
O 0.611 0.257 0.201
O 0.373 0.446 0.613
O 0.560 0.860 0.914
O 0.383 0.675 0.252
O 0.543 0.547 0.055
O 0.732 0.146 0.003
O 0.078 0.401 0.127
O 0.924 0.523 0.323
O 0.125 0.602 0.746
O 0.676 0.460 0.843
O 0.027 0.683 0.972
O 0.164 0.294 0.929
O 0.861 0.834 0.133
O 0.658 0.769 0.690
O 0.263 0.996 0.068
O 0.500 0.353 0.404
O 0.439 0.158 0.757
O 0.583 0.046 0.555
O 0.739 0.619 0.543
O 0.119 0.907 0.636
O 0.975 0.021 0.834
O 0.150 0.088 0.279
O 0.729 0.917 0.362
O 0.039 0.189 0.483
O 0.247 0.776 0.458
O 0.909 0.303 0.684
Th has 7 or 8 O at 2.29–2.73 Å; Sc has 6 O at 2.01–2.41 Å; Pd has 4 O at 1.98–2.04 Å.

The relaxation of S10 on the coarser k-mesh, printed by the script:
step    energy/eV  volume/Å³  force/(eV/Å)  pressure/GPa  cycles
   1  -1015.77661    582.787        0.1657        -3.908      14
   2  -1015.96484    568.735        0.0432        -0.102      16
   3  -1015.96542      568.4        0.0124         0.078      16

VASP's OSZICAR for S10, on the final 6×2×2 k-mesh:
       N       E                     dE             d eps       ncg     rms          rms(c)
DAV:   1    -0.101636201340E+04   -0.10164E+04   -0.17759E+01 12872   0.206E+01    0.933E+00
DAV:   2    -0.101603965414E+04    0.32236E+00   -0.33580E+00 12992   0.148E+01    0.572E+00
DAV:   3    -0.101598448431E+04    0.55170E-01   -0.12179E+00 14088   0.539E+00    0.279E+00
DAV:   4    -0.101598013577E+04    0.43485E-02   -0.23267E-01 13824   0.248E+00    0.146E+00
DAV:   5    -0.101597468465E+04    0.54511E-02   -0.44800E-02 14408   0.118E+00    0.742E-01
DAV:   6    -0.101597047389E+04    0.42108E-02   -0.22134E-02 14192   0.881E-01    0.378E-01
DAV:   7    -0.101597170258E+04   -0.12287E-02   -0.12794E-02 13672   0.472E-01    0.351E-01
DAV:   8    -0.101597166699E+04    0.35589E-04   -0.16883E-03 13824   0.296E-01    0.239E-01
DAV:   9    -0.101597166771E+04   -0.71999E-06   -0.13030E-03 13904   0.154E-01    0.817E-02
DAV:  10    -0.101597165822E+04    0.94961E-05   -0.17243E-04 12128   0.809E-02    0.471E-02
DAV:  11    -0.101597164935E+04    0.88658E-05   -0.33338E-05  6768   0.512E-02
   1 F= -.10159716E+04 E0= -.10159716E+04  d E =-.627579E-16

S11, as DFT relaxed it:
P1; a 7.680, b 8.925, c 9.264, α 85.5, β 65.5, γ 76.7
Th 0.155 0.070 0.741
Th 0.587 0.697 0.593
Th 0.248 0.441 0.885
Th 0.419 0.941 0.288
Th 0.506 0.319 0.426
Th 0.659 0.074 0.735
Th 0.081 0.696 0.582
Th 0.003 0.316 0.428
Sc 0.827 0.595 0.182
Sc 0.770 0.425 0.859
Sc 0.896 0.953 0.312
Sc 0.351 0.595 0.173
Pd 0.265 0.794 0.951
Pd 0.602 0.200 0.081
Pd 0.760 0.802 0.951
Pd 0.064 0.178 0.088
O 0.533 0.302 0.907
O 0.431 0.918 0.778
O 0.481 0.598 0.878
O 0.725 0.788 0.323
O 0.345 0.542 0.630
O 0.566 0.004 0.013
O 0.610 0.412 0.136
O 0.576 0.705 0.139
O 0.391 0.229 0.695
O 0.270 0.164 0.472
O 0.720 0.488 0.398
O 0.656 0.094 0.264
O 0.318 0.849 0.547
O 0.007 0.287 0.906
O 0.940 0.907 0.769
O 0.931 0.588 0.898
O 0.189 0.783 0.325
O 0.857 0.533 0.631
O 0.039 0.972 0.037
O 0.065 0.385 0.154
O 0.119 0.645 0.097
O 0.893 0.229 0.692
O 0.768 0.164 0.473
O 0.235 0.479 0.383
O 0.130 0.083 0.265
O 0.810 0.859 0.549
Th has 7 or 8 O at 2.31–2.65 Å; Sc has 6 or 7 O at 2.05–2.49 Å; Pd has 4 O at 1.99–2.04 Å.

The relaxation of S11 on the coarser k-mesh, printed by the script:
step    energy/eV  volume/Å³  force/(eV/Å)  pressure/GPa  cycles
   1  -1015.92015    576.411        0.1911        -3.998      11
   2  -1016.11804    561.304        0.0557         0.245      17
   3  -1016.11998    562.283        0.0376        -0.003      15

VASP's OSZICAR for S11, on the final 4×3×3 k-mesh:
       N       E                     dE             d eps       ncg     rms          rms(c)
DAV:   1    -0.101641961559E+04   -0.10164E+04   -0.16215E+01 14304   0.185E+01    0.920E+00
DAV:   2    -0.101610892577E+04    0.31069E+00   -0.29720E+00 13056   0.154E+01    0.569E+00
DAV:   3    -0.101613564818E+04   -0.26722E-01   -0.17718E+00 17048   0.625E+00    0.246E+00
DAV:   4    -0.101612300821E+04    0.12640E-01   -0.19374E-01 16424   0.283E+00    0.155E+00
DAV:   5    -0.101612728169E+04   -0.42735E-02   -0.89786E-02 16888   0.120E+00    0.112E+00
DAV:   6    -0.101612169281E+04    0.55889E-02   -0.30852E-02 16376   0.784E-01    0.333E-01
DAV:   7    -0.101612237087E+04   -0.67806E-03   -0.92301E-03 16344   0.447E-01    0.414E-01
DAV:   8    -0.101612228642E+04    0.84454E-04   -0.10450E-03 17128   0.233E-01    0.185E-01
DAV:   9    -0.101612221088E+04    0.75540E-04   -0.96582E-04 16232   0.123E-01    0.509E-02
DAV:  10    -0.101612222035E+04   -0.94681E-05   -0.10422E-04 11688   0.547E-02
   1 F= -.10161222E+04 E0= -.10161222E+04  d E =-.382486E-60

S64, as DFT relaxed it:
Cm; a 13.334, b 3.963, c 13.608, α 90.0, β 117.5, γ 90.0
Th 2a 0.318 0.500 0.790
Th 2a 0.694 0.500 0.208
Th 2a 0.903 0.500 0.066
Th 2a 0.108 0.500 0.929
Sc 2a 0.066 0.000 0.697
Sc 2a 0.806 0.000 0.460
Pd 2a 0.913 0.000 0.260
Pd 2a 0.222 0.000 0.557
O 2a 0.311 0.500 0.965
O 2a 0.006 0.000 0.178
O 2a 0.786 0.000 0.302
O 2a 0.120 0.500 0.760
O 2a 0.738 0.500 0.414
O 2a 0.700 0.500 0.030
O 2a 0.415 0.000 0.896
O 2a 0.009 0.000 0.818
O 2a 0.963 0.000 0.547
O 2a 0.256 0.500 0.586
O 2a 0.223 0.000 0.705
O 2a 0.598 0.000 0.102
O 2a 0.888 0.500 0.235
Th has 8 O at 2.34–2.59 Å; Sc has 5 O at 1.87–2.15 Å; Pd has 4 O at 2.01–2.05 Å.

The relaxation of S64 on the coarser k-mesh, printed by the script:
step   energy/eV  volume/Å³  force/(eV/Å)  pressure/GPa  cycles
   1  -506.91388    327.656        0.2536        -3.437      15
   2  -507.01183    318.365        0.0733         0.264      15
   3  -507.01293    318.965        0.0188         0.007      15

VASP's OSZICAR for S64, on the final 6×4×2 k-mesh:
       N       E                     dE             d eps       ncg     rms          rms(c)
DAV:   1    -0.508629023248E+03   -0.50863E+03   -0.17845E+01 10640   0.329E+01    0.979E+00
DAV:   2    -0.507146543862E+03    0.14825E+01   -0.64629E+00  9520   0.338E+01    0.795E+00
DAV:   3    -0.507124969335E+03    0.21575E-01   -0.18635E+00 10560   0.102E+01    0.224E+00
DAV:   4    -0.507084392537E+03    0.40577E-01   -0.37204E-01 10890   0.392E+00    0.123E+00
DAV:   5    -0.507073912645E+03    0.10480E-01   -0.59929E-02 11200   0.182E+00    0.839E-01
DAV:   6    -0.507069301858E+03    0.46108E-02   -0.29266E-02 11160   0.126E+00    0.578E-01
DAV:   7    -0.507068061706E+03    0.12402E-02   -0.94456E-03 11456   0.649E-01    0.387E-01
DAV:   8    -0.507068304872E+03   -0.24317E-03   -0.59957E-03 11316   0.413E-01    0.196E-01
DAV:   9    -0.507068224266E+03    0.80605E-04   -0.12637E-03 10912   0.209E-01    0.730E-02
DAV:  10    -0.507068234082E+03   -0.98154E-05   -0.51456E-04 11512   0.139E-01    0.787E-02
DAV:  11    -0.507068250807E+03   -0.16725E-04   -0.99514E-05 10392   0.611E-02    0.393E-02
DAV:  12    -0.507068249466E+03    0.13411E-05   -0.80096E-05  9272   0.598E-02    0.288E-02
DAV:  13    -0.507068253149E+03   -0.36830E-05   -0.17143E-05  6024   0.321E-02
   1 F= -.50706825E+03 E0= -.50706825E+03  d E =-.130300E-38

PdO, as DFT relaxed it:
P42/mmc; a 3.041, b 3.041, c 5.351, α 90.0, β 90.0, γ 90.0
Pd 2c 0.500 0.000 0.500
O 2e 0.000 0.000 0.750
Pd has 4 O at 2.03 Å.

The relaxation of PdO on the coarser k-mesh, printed by the script:
step  energy/eV  volume/Å³  force/(eV/Å)  pressure/GPa  cycles
   1  -56.13909     50.155             0        -2.333       9
   2  -56.14416     49.472             0         0.166      11

VASP's OSZICAR for PdO, on the final 11×11×6 k-mesh:
       N       E                     dE             d eps       ncg     rms          rms(c)
DAV:   1    -0.561654782784E+02   -0.56165E+02   -0.79975E-01  9368   0.116E+01    0.157E+00
DAV:   2    -0.561511506796E+02    0.14328E-01   -0.71108E-02 10928   0.554E+00    0.104E+00
DAV:   3    -0.561494249148E+02    0.17258E-02   -0.97659E-03 11040   0.183E+00    0.632E-01
DAV:   4    -0.561499427888E+02   -0.51787E-03   -0.35624E-03 10280   0.752E-01    0.156E-01
DAV:   5    -0.561499674605E+02   -0.24672E-04   -0.57955E-04 11880   0.366E-01    0.566E-02
DAV:   6    -0.561499540392E+02    0.13421E-04   -0.48717E-05 10840   0.136E-01    0.164E-02
DAV:   7    -0.561499552769E+02   -0.12377E-05   -0.94759E-06  9632   0.398E-02    0.645E-03
DAV:   8    -0.561499549435E+02    0.33342E-06   -0.46875E-07  5168   0.140E-02
   1 F= -.56149955E+02 E0= -.56148016E+02  d E =-.387711E-02

ScPd3O6, as DFT relaxed it:
Cmmm; a 6.943, b 9.860, c 3.300, α 90.0, β 90.0, γ 90.0
Sc 2b 0.500 0.000 0.000
Pd 4f 0.250 0.750 0.500
Pd 2a 0.000 0.000 0.000
O 8p 0.784 0.873 0.000
O 4j 0.500 0.144 0.500
Sc has 8 O at 2.17–2.33 Å; Pd has 4 or 6 O at 1.95–2.06 Å.

The relaxation of ScPd3O6 on the coarser k-mesh, printed by the script:
step   energy/eV  volume/Å³  force/(eV/Å)  pressure/GPa  cycles
   1  -125.24577    113.416        0.2414        -1.214      20
   2  -125.26071    112.919        0.0355         0.069      13
   3    -125.261    112.946        0.0015         0.002      12

VASP's OSZICAR for ScPd3O6, on the final 10×6×6 k-mesh:
       N       E                     dE             d eps       ncg     rms          rms(c)
DAV:   1     0.252563164062E+04    0.25256E+04   -0.56271E+04 22080   0.212E+03
DAV:   2     0.196964243348E+03   -0.23287E+04   -0.22247E+04 21756   0.116E+03
DAV:   3    -0.163225384011E+03   -0.36019E+03   -0.34056E+03 37768   0.470E+02
DAV:   4    -0.194981425425E+03   -0.31756E+02   -0.30039E+02 37240   0.169E+02
DAV:   5    -0.196961755936E+03   -0.19803E+01   -0.18969E+01 36328   0.383E+01
DAV:   6    -0.197117144634E+03   -0.15539E+00   -0.15274E+00 37328   0.102E+01    0.705E+01
DAV:   7    -0.127388416791E+03    0.69729E+02   -0.41698E+01 35280   0.794E+01    0.475E+01
DAV:   8    -0.125477237525E+03    0.19112E+01   -0.21468E+01 38416   0.487E+01    0.405E+01
DAV:   9    -0.125716161740E+03   -0.23892E+00   -0.15076E+00 32666   0.121E+01    0.401E+01
DAV:  10    -0.125377685559E+03    0.33848E+00   -0.73403E-01 35000   0.131E+01    0.186E+01
DAV:  11    -0.125262379539E+03    0.11531E+00   -0.59012E-01 37332   0.110E+01    0.208E+00
DAV:  12    -0.125267741891E+03   -0.53624E-02   -0.85478E-02 39680   0.314E+00    0.120E+00
DAV:  13    -0.125269967177E+03   -0.22253E-02   -0.72565E-03 36792   0.102E+00    0.119E+00
DAV:  14    -0.125270291883E+03   -0.32471E-03   -0.40772E-03 35288   0.635E-01    0.368E-01
DAV:  15    -0.125270678562E+03   -0.38668E-03   -0.12690E-03 37358   0.366E-01    0.114E-01
DAV:  16    -0.125270722057E+03   -0.43496E-04   -0.21356E-04 36416   0.137E-01    0.601E-02
DAV:  17    -0.125270724458E+03   -0.24009E-05   -0.34984E-05 31344   0.641E-02    0.225E-02
DAV:  18    -0.125270731748E+03   -0.72898E-05   -0.16168E-05 24312   0.370E-02    0.918E-03
DAV:  19    -0.125270733000E+03   -0.12522E-05   -0.45355E-06 14936   0.271E-02
   1 F= -.12527073E+03 E0= -.12526359E+03  d E =-.142901E-01  mag=     0.9249

Pd3O4, as DFT relaxed it:
Pm-3n; a 5.553, b 5.553, c 5.553, α 90.0, β 90.0, γ 90.0
Pd 6d 0.000 0.750 0.500
O 8e 0.250 0.750 0.750
Pd has 4 O at 1.96 Å.

The relaxation of Pd3O4 on the coarser k-mesh, printed by the script:
step   energy/eV  volume/Å³  force/(eV/Å)  pressure/GPa  cycles
   1  -179.21387    173.437             0        -2.433      21
   2  -179.23312    171.252             0        -0.074      11

VASP's OSZICAR for Pd3O4, on the final 6×6×6 k-mesh:
       N       E                     dE             d eps       ncg     rms          rms(c)
DAV:   1     0.402886554616E+04    0.40289E+04   -0.92914E+04  8432   0.218E+03
DAV:   2     0.212330840150E+03   -0.38165E+04   -0.36057E+04  8000   0.118E+03
DAV:   3    -0.254034671413E+03   -0.46637E+03   -0.44073E+03 13192   0.407E+02
DAV:   4    -0.283165022688E+03   -0.29130E+02   -0.28108E+02 11880   0.140E+02
DAV:   5    -0.284854295913E+03   -0.16893E+01   -0.16762E+01 12856   0.306E+01
DAV:   6    -0.284933998791E+03   -0.79703E-01   -0.79392E-01 13080   0.610E+00    0.107E+02
DAV:   7    -0.181529022670E+03    0.10340E+03   -0.66920E+01 12480   0.866E+01    0.695E+01
DAV:   8    -0.180038386047E+03    0.14906E+01   -0.26402E+01 13688   0.478E+01    0.552E+01
DAV:   9    -0.181133791503E+03   -0.10954E+01   -0.20803E+00 12560   0.979E+00    0.619E+01
DAV:  10    -0.179805603567E+03    0.13282E+01   -0.23913E+00 10984   0.194E+01    0.255E+01
DAV:  11    -0.179277199047E+03    0.52840E+00   -0.15537E+00 13808   0.127E+01    0.749E+00
DAV:  12    -0.179330791351E+03   -0.53592E-01   -0.95315E-02 12520   0.316E+00    0.608E+00
DAV:  13    -0.179324042238E+03    0.67491E-02   -0.88200E-02 11048   0.233E+00    0.404E+00
DAV:  14    -0.179316337664E+03    0.77046E-02   -0.33996E-02 13464   0.151E+00    0.133E+00
DAV:  15    -0.179317790837E+03   -0.14532E-02   -0.54108E-03 11760   0.507E-01    0.700E-01
DAV:  16    -0.179317936096E+03   -0.14526E-03   -0.73532E-04 13160   0.234E-01    0.508E-01
DAV:  17    -0.179317968790E+03   -0.32694E-04   -0.10452E-03 11656   0.362E-01    0.975E-02
DAV:  18    -0.179317985542E+03   -0.16753E-04   -0.22625E-04 12784   0.109E-01    0.472E-02
DAV:  19    -0.179317999096E+03   -0.13554E-04   -0.31839E-05  9744   0.492E-02    0.438E-02
DAV:  20    -0.179317997927E+03    0.11693E-05   -0.62010E-06  5264   0.324E-02
   1 F= -.17931800E+03 E0= -.17928964E+03  d E =-.567162E-01  mag=     1.3221

PdO2, as DFT relaxed it:
P-3m1; a 3.050, b 3.050, c 4.152, α 90.0, β 90.0, γ 120.0
Pd 1a 0.000 0.000 0.000
O 2d 0.667 0.333 0.767
Pd has 6 O at 2.01 Å.

The relaxation of PdO2 on the coarser k-mesh, printed by the script:
step  energy/eV  volume/Å³  force/(eV/Å)  pressure/GPa  cycles
   1  -34.01083     37.135        0.0661        -2.142       9
   2  -34.02201     36.393        0.0734        -2.009      11
   3  -34.04236     34.841        0.0465        -1.321      11
   4  -34.05052     33.292        0.0147         0.185      11
   5  -34.05049     33.451        0.0011         0.019      11

VASP's OSZICAR for PdO2, on the final 9×9×6 k-mesh:
       N       E                     dE             d eps       ncg     rms          rms(c)
DAV:   1    -0.340836687831E+02   -0.34084E+02   -0.63337E-01  4648   0.933E+00    0.174E+00
DAV:   2    -0.340682330313E+02    0.15436E-01   -0.31322E-01  6464   0.957E+00    0.114E+00
DAV:   3    -0.340508371881E+02    0.17396E-01   -0.62164E-02  6592   0.405E+00    0.545E-01
DAV:   4    -0.340513067160E+02   -0.46953E-03   -0.42937E-03  6392   0.611E-01    0.187E-01
DAV:   5    -0.340511531472E+02    0.15357E-03   -0.86059E-04  6672   0.480E-01    0.130E-01
DAV:   6    -0.340511617307E+02   -0.85834E-05   -0.86152E-05  5232   0.702E-02    0.835E-02
DAV:   7    -0.340511541448E+02    0.75858E-05   -0.19721E-05  6504   0.671E-02    0.579E-03
DAV:   8    -0.340511542648E+02   -0.12000E-06   -0.15184E-06  4624   0.987E-03
   1 F= -.34051154E+02 E0= -.34051154E+02  d E =-.171611E-38
